# Powder patterns and thermal motion: Li4Fe2SnBr14, polymorph S327

DFT here is VASP in r²SCAN+rVV10.

The nominal charges in Li4Fe2SnBr14 are Li +1, Fe +3, Sn +4 and Br -1.

Conventional cell of polymorph S327 at 300 K, from DFT's static cell and the learned potential's expansion by zero-point and thermal motion together
| Space group | a (Å) | b | c | α (°) | β | γ |
| --- | --- | --- | --- | --- | --- | --- |
| P-1 | 6.785 | 7.721 | 13.263 | 106.6 | 95.1 | 108.2 |

Its highest X-ray peaks from 2θ = 3.1° to 70°, simulated for a wavelength of 1.5406 Å and lines 0.12° wide, each given by the reflection that adds the most at its top
| h k l | d (Å) | 2θ (°) | Peak's height (highest = 100) |
| --- | --- | --- | --- |
| 2 0 −1 | 3.218 | 27.70 | 51 |
| 1 0 3 | 3.197 | 27.89 | 79 |
| 1 0 −4 | 3.041 | 29.35 | 100 |
| 2 −2 1 | 2.887 | 30.95 | 43 |
| 2 −2 2 | 2.733 | 32.74 | 51 |
| 1 2 0 | 2.665 | 33.60 | 60 |

Mean square displacements in S327 at 300 K, in the learned potential (Å²)
| Li | Fe | Br | Sn |
| --- | --- | --- | --- |
| 0.0455 | 0.0246 | 0.0281 | 0.0185 |

Limits and warnings
Texture, absorption, anomalous scattering and diffuse scattering are left out.
The peaks' angles have no error bar, since the learned potential's relaxed structure is too far from DFT's for their lines to be compared.
The neutron pattern is the nuclei's alone, with no magnetic lines.
For these phonons DFT's structure of S327 was relaxed afresh in the learned potential, which changed it by −3.7% in volume and up to 0.55 Å in an atom's place. Only the thermal motion and expansion come from the result, which can differ from the search's structure too.
In the learned potential S327 doesn't keep DFT's structure (P-1). Relaxed and then shaken, it falls by a further 3.2 meV per atom to a distorted one (P-1), and its phonons are those of that structure.
In S327 53% of the rms force at 600 K isn't harmonic, so its values at that temperature and above are rough.
For Li in S327 60% of the rms force isn't harmonic at 300 K, so that element's motion is rough from there.
No separate long-range electric term is added to the phonons, so the splitting of longitudinal from transverse optical modes is missing at Γ and rough near it.
Fluorescence from Fe would raise the background at this wavelength (copper Kα₁).


Relaxed in the learned potential, S327 has the same structure as S212, with no atom over 0.01 Å from its counterpart. So the
  thermal motion and expansion here are that one structure's, and can't tell those polymorphs apart.